# Phonons of F2-1 in DFT: SrMnAg2I8

Calculated with VASP (r²SCAN+rVV10) and phonopy.

## The displacements

| Run | Atom | Displacement (Å) | Energy above the undisplaced cell (meV) | Restoring force over displacement (eV/Å²) | Electronic steps |
| --- | --- | --- | --- | --- | --- |
| 1 | Mn 1 | −0.0078 −0.0184 −0.0000 | 0.53 | 2.385 | 28 |
| 2 | Mn 1 | −0.0200 0.0000 0.0000 | 0.47 | 2.111 | 28 |
| 3 | Mn 1 | −0.0001 −0.0023 −0.0199 | 0.98 | 4.196 | 28 |
| 4 | Mn 4 | −0.0078 −0.0184 −0.0000 | 0.51 | 2.139 | 28 |
| 5 | Mn 4 | −0.0200 0.0000 0.0000 | 0.62 | 2.022 | 29 |
| 6 | Mn 4 | −0.0001 −0.0023 −0.0199 | 1.07 | 4.422 | 28 |
| 7 | Sr 7 | −0.0078 −0.0184 −0.0000 | 0.56 | 3.209 | 29 |
| 8 | Sr 7 | −0.0200 0.0000 0.0000 | 0.72 | 4.481 | 29 |
| 9 | Sr 7 | −0.0001 −0.0023 −0.0199 | 0.51 | 2.386 | 29 |
| 10 | Sr 10 | −0.0078 −0.0184 −0.0000 | 0.89 | 3.623 | 29 |
| 11 | Sr 10 | −0.0200 0.0000 0.0000 | 0.90 | 4.773 | 29 |
| 12 | Sr 10 | −0.0001 −0.0023 −0.0199 | 0.49 | 2.159 | 28 |
| 13 | Ag 13 | −0.0078 −0.0184 −0.0000 | 1.01 | 3.728 | 29 |
| 14 | Ag 13 | −0.0200 0.0000 0.0000 | 0.52 | 2.159 | 29 |
| 15 | Ag 13 | −0.0001 −0.0023 −0.0199 | 0.30 | 1.735 | 28 |
| 16 | Ag 16 | −0.0078 −0.0184 −0.0000 | 0.43 | 2.111 | 29 |
| 17 | Ag 16 | −0.0200 0.0000 0.0000 | 0.08 | 1.041 | 29 |
| 18 | Ag 16 | −0.0001 −0.0023 −0.0199 | −0.03 | 1.800 | 29 |
| 19 | Ag 19 | −0.0078 −0.0184 −0.0000 | 0.21 | 1.926 | 29 |
| 20 | Ag 19 | −0.0200 0.0000 0.0000 | 0.13 | 1.696 | 29 |
| 21 | Ag 19 | −0.0001 −0.0023 −0.0199 | 0.27 | 1.109 | 29 |
| 22 | Ag 22 | −0.0078 −0.0184 −0.0000 | 0.67 | 3.787 | 29 |
| 23 | Ag 22 | −0.0200 0.0000 0.0000 | 0.25 | 1.379 | 29 |
| 24 | Ag 22 | −0.0001 −0.0023 −0.0199 | 0.45 | 3.075 | 29 |
| 25 | I 25 | −0.0078 −0.0184 −0.0000 | 0.82 | 3.221 | 29 |
| 26 | I 25 | −0.0200 0.0000 0.0000 | 0.71 | 2.751 | 29 |
| 27 | I 25 | −0.0001 −0.0023 −0.0199 | 0.81 | 4.440 | 29 |
| 28 | I 28 | −0.0078 −0.0184 −0.0000 | 0.79 | 4.910 | 29 |
| 29 | I 28 | −0.0200 0.0000 0.0000 | 0.24 | 2.187 | 28 |
| 30 | I 28 | −0.0001 −0.0023 −0.0199 | 0.37 | 3.340 | 29 |
| 31 | I 31 | −0.0078 −0.0184 −0.0000 | 0.38 | 1.484 | 29 |
| 32 | I 31 | −0.0200 0.0000 0.0000 | −0.19 | 2.213 | 29 |
| 33 | I 31 | −0.0001 −0.0023 −0.0199 | 2.12 | 4.713 | 29 |
| 34 | I 34 | −0.0078 −0.0184 −0.0000 | 0.35 | 3.146 | 29 |
| 35 | I 34 | −0.0200 0.0000 0.0000 | 0.73 | 2.504 | 29 |
| 36 | I 34 | −0.0001 −0.0023 −0.0199 | 0.47 | 2.607 | 28 |
| 37 | I 37 | −0.0078 −0.0184 −0.0000 | 0.72 | 2.656 | 29 |
| 38 | I 37 | −0.0200 0.0000 0.0000 | 0.49 | 2.278 | 29 |
| 39 | I 37 | −0.0001 −0.0023 −0.0199 | 1.00 | 4.493 | 29 |
| 40 | I 40 | −0.0078 −0.0184 −0.0000 | 0.31 | 3.494 | 30 |
| 41 | I 40 | −0.0200 0.0000 0.0000 | 0.41 | 2.622 | 28 |
| 42 | I 40 | −0.0001 −0.0023 −0.0199 | 0.26 | 2.325 | 29 |
| 43 | I 43 | −0.0078 −0.0184 −0.0000 | 0.44 | 1.988 | 29 |
| 44 | I 43 | −0.0200 0.0000 0.0000 | 1.19 | 2.973 | 26 |
| 45 | I 43 | −0.0001 −0.0023 −0.0199 | −0.67 | 5.509 | 29 |
| 46 | I 46 | −0.0078 −0.0184 −0.0000 | 0.42 | 3.435 | 29 |
| 47 | I 46 | −0.0200 0.0000 0.0000 | 0.37 | 3.086 | 29 |
| 48 | I 46 | −0.0001 −0.0023 −0.0199 | 0.60 | 2.668 | 29 |
| 49 | I 49 | −0.0078 −0.0184 −0.0000 | 0.90 | 3.122 | 29 |
| 50 | I 49 | −0.0200 0.0000 0.0000 | 0.62 | 2.355 | 29 |
| 51 | I 49 | −0.0001 −0.0023 −0.0199 | 0.33 | 3.811 | 28 |
| 52 | I 52 | −0.0078 −0.0184 −0.0000 | 0.34 | 3.960 | 29 |
| 53 | I 52 | −0.0200 0.0000 0.0000 | 0.27 | 2.876 | 29 |
| 54 | I 52 | −0.0001 −0.0023 −0.0199 | 0.91 | 3.363 | 28 |
| 55 | I 55 | −0.0078 −0.0184 −0.0000 | 1.14 | 3.593 | 29 |
| 56 | I 55 | −0.0200 0.0000 0.0000 | 2.32 | 2.999 | 29 |
| 57 | I 55 | −0.0001 −0.0023 −0.0199 | 0.82 | 4.671 | 29 |
| 58 | I 58 | −0.0078 −0.0184 −0.0000 | 0.40 | 2.867 | 29 |
| 59 | I 58 | −0.0200 0.0000 0.0000 | −0.49 | 4.399 | 29 |
| 60 | I 58 | −0.0001 −0.0023 −0.0199 | 1.01 | 3.534 | 29 |
| 61 | I 61 | −0.0078 −0.0184 −0.0000 | 1.04 | 3.504 | 29 |
| 62 | I 61 | −0.0200 0.0000 0.0000 | 0.87 | 3.527 | 29 |
| 63 | I 61 | −0.0001 −0.0023 −0.0199 | 0.22 | 1.924 | 29 |
| 64 | I 64 | −0.0078 −0.0184 −0.0000 | 0.19 | 2.496 | 30 |
| 65 | I 64 | −0.0200 0.0000 0.0000 | 0.24 | 2.372 | 29 |
| 66 | I 64 | −0.0001 −0.0023 −0.0199 | 1.07 | 4.326 | 29 |
| 67 | I 67 | −0.0078 −0.0184 −0.0000 | 0.69 | 2.108 | 29 |
| 68 | I 67 | −0.0200 0.0000 0.0000 | 1.29 | 2.987 | 29 |
| 69 | I 67 | −0.0001 −0.0023 −0.0199 | 3.39 | 5.545 | 29 |
| 70 | I 70 | −0.0078 −0.0184 −0.0000 | 0.47 | 2.091 | 29 |
| 71 | I 70 | −0.0200 0.0000 0.0000 | 0.20 | 2.822 | 29 |
| 72 | I 70 | −0.0001 −0.0023 −0.0199 | −0.20 | 4.210 | 29 |
| 73 | Mn 1 | 0.0078 0.0184 0.0000 | 0.32 | 2.320 | 29 |
| 74 | Mn 1 | 0.0200 −0.0000 −0.0000 | 0.40 | 2.440 | 29 |
| 75 | Mn 1 | 0.0001 0.0023 0.0199 | 0.73 | 4.269 | 29 |
| 76 | Mn 4 | 0.0078 0.0184 0.0000 | 0.47 | 2.796 | 28 |
| 77 | Mn 4 | 0.0200 −0.0000 −0.0000 | 0.23 | 2.312 | 29 |
| 78 | Mn 4 | 0.0001 0.0023 0.0199 | 0.78 | 4.949 | 30 |
| 79 | Sr 7 | 0.0078 0.0184 0.0000 | 0.73 | 3.233 | 29 |
| 80 | Sr 7 | 0.0200 −0.0000 −0.0000 | 1.07 | 4.476 | 29 |
| 81 | Sr 7 | 0.0001 0.0023 0.0199 | 0.44 | 2.363 | 29 |
| 82 | Sr 10 | 0.0078 0.0184 0.0000 | 0.55 | 3.545 | 28 |
| 83 | Sr 10 | 0.0200 −0.0000 −0.0000 | 1.01 | 4.771 | 29 |
| 84 | Sr 10 | 0.0001 0.0023 0.0199 | 0.39 | 2.209 | 28 |
| 85 | Ag 13 | 0.0078 0.0184 0.0000 | 0.52 | 3.966 | 30 |
| 86 | Ag 13 | 0.0200 −0.0000 −0.0000 | 0.35 | 2.147 | 29 |
| 87 | Ag 13 | 0.0001 0.0023 0.0199 | 0.40 | 1.729 | 30 |
| 88 | Ag 16 | 0.0078 0.0184 0.0000 | 0.44 | 2.115 | 29 |
| 89 | Ag 16 | 0.0200 −0.0000 −0.0000 | 0.33 | 1.025 | 29 |
| 90 | Ag 16 | 0.0001 0.0023 0.0199 | 0.74 | 1.724 | 29 |
| 91 | Ag 19 | 0.0078 0.0184 0.0000 | 0.58 | 2.014 | 29 |
| 92 | Ag 19 | 0.0200 −0.0000 −0.0000 | 0.54 | 1.663 | 30 |
| 93 | Ag 19 | 0.0001 0.0023 0.0199 | 0.18 | 1.175 | 30 |
| 94 | Ag 22 | 0.0078 0.0184 0.0000 | 0.83 | 3.680 | 29 |
| 95 | Ag 22 | 0.0200 −0.0000 −0.0000 | 0.30 | 1.409 | 29 |
| 96 | Ag 22 | 0.0001 0.0023 0.0199 | 0.74 | 2.859 | 29 |
| 97 | I 25 | 0.0078 0.0184 0.0000 | 0.50 | 3.364 | 29 |
| 98 | I 25 | 0.0200 −0.0000 −0.0000 | 0.39 | 2.749 | 29 |
| 99 | I 25 | 0.0001 0.0023 0.0199 | 1.02 | 4.706 | 29 |
| 100 | I 28 | 0.0078 0.0184 0.0000 | 1.13 | 4.700 | 29 |
| 101 | I 28 | 0.0200 −0.0000 −0.0000 | 0.63 | 2.192 | 30 |
| 102 | I 28 | 0.0001 0.0023 0.0199 | 0.95 | 3.324 | 30 |
| 103 | I 31 | 0.0078 0.0184 0.0000 | 0.22 | 1.470 | 29 |
| 104 | I 31 | 0.0200 −0.0000 −0.0000 | 1.07 | 2.240 | 29 |
| 105 | I 31 | 0.0001 0.0023 0.0199 | −0.21 | 4.899 | 29 |
| 106 | I 34 | 0.0078 0.0184 0.0000 | 0.91 | 3.176 | 29 |
| 107 | I 34 | 0.0200 −0.0000 −0.0000 | 0.26 | 2.502 | 29 |
| 108 | I 34 | 0.0001 0.0023 0.0199 | 0.57 | 2.617 | 29 |
| 109 | I 37 | 0.0078 0.0184 0.0000 | 0.35 | 2.723 | 29 |
| 110 | I 37 | 0.0200 −0.0000 −0.0000 | 0.43 | 2.282 | 29 |
| 111 | I 37 | 0.0001 0.0023 0.0199 | 0.77 | 4.406 | 29 |
| 112 | I 40 | 0.0078 0.0184 0.0000 | 1.06 | 3.406 | 29 |
| 113 | I 40 | 0.0200 −0.0000 −0.0000 | 0.63 | 2.615 | 29 |
| 114 | I 40 | 0.0001 0.0023 0.0199 | 0.66 | 2.327 | 29 |
| 115 | I 43 | 0.0078 0.0184 0.0000 | 0.33 | 1.926 | 29 |
| 116 | I 43 | 0.0200 −0.0000 −0.0000 | 0.01 | 2.962 | 29 |
| 117 | I 43 | 0.0001 0.0023 0.0199 | 2.81 | 5.195 | 29 |
| 118 | I 46 | 0.0078 0.0184 0.0000 | 0.95 | 3.409 | 29 |
| 119 | I 46 | 0.0200 −0.0000 −0.0000 | 0.87 | 3.106 | 29 |
| 120 | I 46 | 0.0001 0.0023 0.0199 | 0.47 | 2.694 | 28 |
| 121 | I 49 | 0.0078 0.0184 0.0000 | 0.36 | 3.219 | 29 |
| 122 | I 49 | 0.0200 −0.0000 −0.0000 | 0.31 | 2.353 | 29 |
| 123 | I 49 | 0.0001 0.0023 0.0199 | 1.17 | 3.697 | 29 |
| 124 | I 52 | 0.0078 0.0184 0.0000 | 1.22 | 3.870 | 29 |
| 125 | I 52 | 0.0200 −0.0000 −0.0000 | 0.87 | 2.870 | 29 |
| 126 | I 52 | 0.0001 0.0023 0.0199 | 0.45 | 3.473 | 29 |
| 127 | I 55 | 0.0078 0.0184 0.0000 | 0.34 | 3.803 | 29 |
| 128 | I 55 | 0.0200 −0.0000 −0.0000 | −1.13 | 2.968 | 28 |
| 129 | I 55 | 0.0001 0.0023 0.0199 | 1.03 | 4.636 | 30 |
| 130 | I 58 | 0.0078 0.0184 0.0000 | 0.73 | 2.816 | 29 |
| 131 | I 58 | 0.0200 −0.0000 −0.0000 | 2.25 | 4.398 | 29 |
| 132 | I 58 | 0.0001 0.0023 0.0199 | 0.41 | 3.590 | 29 |
| 133 | I 61 | 0.0078 0.0184 0.0000 | 0.35 | 3.460 | 29 |
| 134 | I 61 | 0.0200 −0.0000 −0.0000 | 0.52 | 3.486 | 29 |
| 135 | I 61 | 0.0001 0.0023 0.0199 | 0.55 | 1.941 | 29 |
| 136 | I 64 | 0.0078 0.0184 0.0000 | 0.79 | 2.441 | 29 |
| 137 | I 64 | 0.0200 −0.0000 −0.0000 | 0.70 | 2.370 | 29 |
| 138 | I 64 | 0.0001 0.0023 0.0199 | 0.69 | 4.460 | 29 |
| 139 | I 67 | 0.0078 0.0184 0.0000 | 0.16 | 2.134 | 28 |
| 140 | I 67 | 0.0200 −0.0000 −0.0000 | −0.09 | 3.028 | 29 |
| 141 | I 67 | 0.0001 0.0023 0.0199 | −1.15 | 5.698 | 31 |
| 142 | I 70 | 0.0078 0.0184 0.0000 | 0.37 | 2.116 | 29 |
| 143 | I 70 | 0.0200 −0.0000 −0.0000 | 0.93 | 2.844 | 29 |
| 144 | I 70 | 0.0001 0.0023 0.0199 | 1.87 | 4.137 | 29 |

## The run that the report quotes

```
DAV:  25    -0.166098317346E+04   -0.85710E-05   -0.72788E-05  2708   0.321E-02    0.368E-02
DAV:  26    -0.166098318411E+04   -0.10647E-04   -0.39684E-05  2328   0.347E-02    0.150E-02
DAV:  27    -0.166098320837E+04   -0.24261E-04   -0.22715E-05  2100   0.291E-02    0.258E-02
DAV:  28    -0.166098321230E+04   -0.39362E-05   -0.14426E-05  2040   0.187E-02    0.170E-02
DAV:  29    -0.166098320942E+04    0.28870E-05   -0.15652E-06  1276   0.140E-02    0.711E-03
DAV:  30    -0.166098320673E+04    0.26820E-05   -0.22193E-06  1272   0.116E-02    0.116E-02
DAV:  31    -0.166098320819E+04   -0.14561E-05   -0.14868E-06  1256   0.124E-02
   1 F= -.16609832E+04 E0= -.16609832E+04  d E =-.251290E-44  mag=    30.0000
```

```
  FREE ENERGIE OF THE ION-ELECTRON SYSTEM (eV)
  ---------------------------------------------------
  free  energy   TOTEN  =     -1660.98320819 eV

  energy  without entropy=    -1660.98320819  energy(sigma->0) =    -1660.98320819
 POSITION                                       TOTAL-FORCE (eV/Angst)
 -----------------------------------------------------------------------------------
     -3.64577     -3.60877     -8.67440         0.001795      0.003650      0.003825
    -12.47936     -3.59912     -8.66778         0.001657      0.003836      0.003538
     -8.06256     -3.60395     -8.67109         0.001876      0.003740      0.003730
     -1.42205     -4.17864    -12.15467         0.009265     -0.002786      0.009228
    -10.25563     -4.16899    -12.14805         0.008678     -0.002328      0.008957
     -5.83884     -4.17381    -12.15136         0.009286     -0.002611      0.008824
     -1.45024     -3.14637     -4.39704        -0.008801     -0.002005     -0.000355
    -10.28383     -3.13672     -4.39043        -0.008741     -0.002263     -0.000131
     -5.86704     -3.14154     -4.39373        -0.009232     -0.001780     -0.000104
     -3.71003     -4.85551    -16.57323        -0.003453      0.011221      0.003882
    -12.54361     -4.84587    -16.56662        -0.002806      0.010710      0.003967
     -8.12682     -4.85069    -16.56992        -0.002815      0.011266      0.003692
     -3.84517     -7.29022     -2.71846        -0.001193     -0.004701      0.007624
    -12.67876     -7.28057     -2.71184         0.004613      0.010692     -0.003651
     -8.26197     -7.28540     -2.71515         0.004398      0.010347     -0.003723
    -15.97006    -10.07311     -2.24434        -0.016883      0.014021     -0.010928
    -11.55326    -10.07794     -2.24765        -0.006736      0.003775     -0.020051
     -7.13647    -10.08276     -2.25095        -0.006953      0.003787     -0.019697
    -15.52641    -10.38050     -6.44994        -0.010591     -0.004661      0.000942
    -11.10961    -10.38532     -6.45325        -0.010108     -0.004715      0.001704
     -6.69282    -10.39014     -6.45655        -0.009624     -0.005161      0.001056
    -14.60011     -7.84241    -13.85011        -0.001725     -0.006484     -0.005751
    -10.18332     -7.84723    -13.85342        -0.001229     -0.004637     -0.006447
     -5.76653     -7.85205    -13.85673        -0.000864     -0.004613     -0.006267
    -14.76281     -7.24635    -16.55116         0.007518      0.005618     -0.005447
    -10.34601     -7.25117    -16.55446         0.008016      0.005586     -0.005006
     -5.92922     -7.25600    -16.55777         0.007380      0.007612     -0.004154
     -3.65967     -4.56139     -2.30679        -0.009841     -0.007748     -0.010403
    -12.49325     -4.55174     -2.30018        -0.010021     -0.005473     -0.013505
     -8.07646     -4.55657     -2.30348        -0.010019     -0.005190     -0.013284
    -16.74726     -9.49792    -10.21035        -0.026263      0.015498      0.050974
    -12.33046     -9.50275    -10.21366        -0.030100      0.017997      0.057573
     -7.91367     -9.50757    -10.21696        -0.031692      0.017746      0.056887
     -1.46052     -1.43270     -1.17051         0.012424     -0.013325     -0.002443
    -10.29411     -1.42305     -1.16390         0.009220     -0.017711     -0.000569
     -5.87732     -1.42788     -1.16720         0.011214     -0.020041     -0.000371
     -3.66592     -4.91690     -6.20266         0.000830      0.007676      0.006650
    -12.49950     -4.90726     -6.19605         0.000832      0.007569      0.006563
     -8.08271     -4.91208     -6.19936         0.000851      0.007652      0.006513
     -1.45641     -1.81447     -7.84653        -0.005358     -0.016983     -0.007806
    -10.29000     -1.80482     -7.83992        -0.005424     -0.016863     -0.007706
     -5.87321     -1.80965     -7.84322        -0.005292     -0.016803     -0.007764
     -4.48076     -8.85149     -7.62187         0.026643     -0.008603     -0.083598
    -13.31435     -8.84184     -7.61526         0.029671     -0.009449     -0.088017
     -8.89755     -8.84667     -7.61857         0.028615     -0.009246     -0.087709
     -3.64162     -0.64140     -4.47455        -0.012941     -0.009328      0.003500
    -12.47521     -0.63175     -4.46793        -0.013058     -0.008188      0.005202
     -8.05842     -0.63658     -4.47124        -0.012992     -0.009212      0.003952
    -14.71573     -5.39797     -9.60875         0.008083      0.009285     -0.020557
    -10.29894     -5.40279     -9.61206         0.008230      0.009222     -0.020510
     -5.88214     -5.40762     -9.61537         0.008304      0.009223     -0.020504
     -3.66583     -2.44196    -11.30358        -0.013966     -0.014490      0.012347
    -12.49942     -2.43231    -11.29696        -0.014108     -0.014715      0.012379
     -8.08262     -2.43713    -11.30027        -0.013898     -0.014850      0.012426
    -15.33561    -10.27800    -12.78059         0.093680     -0.010933      0.014652
    -10.91882    -10.28283    -12.78389         0.085086     -0.014273     -0.004648
     -6.50202    -10.28765    -12.78720         0.086133     -0.014498     -0.004939
    -14.90230     -8.26868     -4.21498        -0.074768      0.019149      0.020045
    -10.48551     -8.27350     -4.21829        -0.068947      0.020050      0.013213
     -6.06872     -8.27833     -4.22160        -0.061671      0.018389      0.026805
     -3.67706     -6.11200    -13.00012         0.009234      0.015825     -0.010084
    -12.51065     -6.10235    -12.99350         0.010115      0.015774     -0.010015
     -8.09385     -6.10717    -12.99681         0.009581      0.015174     -0.010103
     -1.46032     -3.11446    -14.72689        -0.011456     -0.010088      0.007897
    -10.29391     -3.10481    -14.72028        -0.011766     -0.010306      0.007792
     -5.87712     -3.10964    -14.72358        -0.011656     -0.010583      0.008160
     -4.66806     -8.89238     -0.44976         0.020056     -0.011393      0.001520
    -13.50174     -8.88503     -0.46301         0.033305     -0.000816      0.113655
     -9.08495     -8.88986     -0.46632         0.036341     -0.001167      0.113673
    -16.79994    -10.62319    -15.37594         0.001431      0.017690     -0.005928
    -12.38314    -10.62802    -15.37925        -0.017333      0.010532     -0.051258
     -7.96635    -10.63284    -15.38255        -0.020038      0.010709     -0.049914
 -----------------------------------------------------------------------------------
    total drift:                                0.012019      0.002660      0.021869
```

## Frequencies at the wave vectors that the supercell holds, in THz

(0.333, −0.333, 0.000): 0.55 0.67 0.74 0.79 0.81 0.87 0.91 0.93 0.96 1.00 1.06 1.10 1.17 1.20 1.26 1.28 1.31 1.35 1.42 1.49 1.58 1.63 1.69 1.72 1.75 1.78 1.81 1.84 1.93 1.98 2.00 2.07 2.10 2.15 2.20 2.27 2.30 2.35 2.41 2.46 2.52 2.57 2.63 2.67 2.70 2.76 2.80 2.84 2.91 2.93 2.95 3.01 3.05 3.13 3.24 3.25 3.31 3.38 3.43 3.54 3.58 3.67 3.73 3.85 3.89 4.05 4.07 4.19 4.28 4.49 5.25 5.53

Further known sources of error: the phonons' missing dipole–dipole term.
